# A search for hops corrected by DFT for S3035: Rb3Er2Cl3O12

Its self-consistent runs
| Program | Functional | Cutoff (eV) | Cell | Å³/atom | k-points | Energy (eV) | Pressure (GPa) | Largest force (eV/Å) |
| --- | --- | --- | --- | --- | --- | --- | --- | --- |
